# A swap for S634: Li2Cr2AsBr5

Its self-consistent runs, the preliminary ones and those for corrections included. Energies and band edges depend on the cutoff and k-points, and different programs and functionals share no zero. A gap that is reported also takes in k-points off these meshes
| Program | Functional | Cutoff (eV) | Cell | Å³/atom | k-points | Energy (eV) | Band edges on its mesh (eV) | Pressure (GPa) | Largest force (eV/Å) |
| --- | --- | --- | --- | --- | --- | --- | --- | --- | --- |
| Our DFT code | r2scan+rvv10 (spin) | 500 | Li4Cr4As2Br10 | 23.410 | 13 | −52011.86715 | 4.7953 5.9240 | −0.042 | 0.0169 |
| Our DFT code | r2scan+rvv10 (spin) | 500 | Li4Cr4As2Br10 | 23.391 | 13 | −52011.86751 | 4.8096 5.9379 | 0.006 | 0.0040 |
| Our DFT code | r2scan+rvv10 (spin) | 500 | Li4Cr4As2Br10 | 23.391 | 43 | −52011.86814 | 4.8257 5.9247 | 0.005 | 0.0041 |
| Our DFT code | r2scan+rvv10 (spin) | 500 | Cr12Li12As6Br30 | 23.391 | 4 | −156034.36810 |  | 0.083 | 0.0076 |
| Our DFT code | r2scan+rvv10 (spin) | 500 | Cr12Li12As6Br30 | 23.391 | 4 | −156034.10918 | 4.9787 5.3839 | 0.092 | 0.1957 |
| Our DFT code | r2scan+rvv10 (spin) | 500 | Cr12Li12As6Br30 | 23.391 | 4 | −156034.57202 | 5.0577 5.7751 | 0.070 | 0.0151 |
| Our DFT code | r2scan+rvv10 (spin) | 500 | Cr12Li12As6Br30 | 23.391 | 4 | −156034.35135 | 5.2665 5.8120 | 0.088 | 0.4318 |
| Our DFT code | r2scan+rvv10 (spin) | 500 | Li12Cr12As6Br30 | 23.391 | 4 | −156034.45267 | 5.0667 5.5668 | 0.081 | 0.0214 |
| Our DFT code | r2scan+rvv10 (spin) | 500 | Li12Cr12As6Br30 | 23.391 | 4 | −156034.21559 |  | 0.094 | 0.4802 |
| Our DFT code | r2scan+rvv10 (spin) | 500 | Li4Cr4As2Br10 | 23.391 | 19 | −52011.86808 | 4.8210 5.9349 | 0.005 | 0.0041 |
| Our DFT code | r2scan+rvv10 (spin) | 500 | Li4Cr4As2Br10 | 23.391 | 43 | −52011.86814 | 4.8257 5.9247 |  |  |
| Our DFT code | r2scan+rvv10 (spin) | 500 | Li4Cr4As2Br10 | 23.391 | 10 | −52011.86815 | 4.8257 5.9352 | 0.005 | 0.0046 |
| Our DFT code | r2scan+rvv10 (spin) | 500 | Cr12Li12As6Br30 | 23.391 | 7 | −156034.57242 | 5.0492 5.7681 | 0.070 | 0.0143 |
| Our DFT code | r2scan+rvv10 (spin) | 500 | Li12Cr12As6Br30 | 23.391 | 7 | −156034.45286 | 5.0600 5.5561 | 0.081 | 0.0210 |
| Our DFT code | r2scan+rvv10 (spin) | 500 | Li12Cr12As6Br30 | 23.391 | 4 | −156035.60444 | 4.8250 5.9351 | 0.005 | 0.0065 |
| Our DFT code | r2scan+rvv10 (spin) | 500 | Li12Cr12As6Br30 | 23.391 | 4 | −156032.04810 |  | 1.012 | 0.0168 |
| Our DFT code | r2scan+rvv10 (spin) | 500 | Li12Cr12As6Br30 | 23.391 | 4 | −156031.93415 |  | 0.972 | 0.4435 |
| Our DFT code | r2scan+rvv10 (spin) | 500 | Li12Cr12As6Br30 | 23.391 | 4 | −156032.07365 |  | 1.054 | 0.0103 |
| Our DFT code | r2scan+rvv10 (spin) | 500 | Li12Cr12As6Br30 | 23.391 | 4 | −156031.92425 |  | 1.024 | 0.3476 |
| Our DFT code | r2scan+rvv10 (spin) | 500 | Li12Cr12As6Br30 | 23.391 | 4 | −156031.89831 |  | 1.089 | 0.0152 |
| Our DFT code | r2scan+rvv10 (spin) | 500 | Li12Cr12As6Br30 | 23.391 | 4 | −156031.71926 |  | 1.070 | 0.2397 |
| Our DFT code | r2scan+rvv10 (spin) | 500 | Li12Cr12As6Br30 | 23.391 | 7 | −156032.07425 |  | 1.054 | 0.0102 |
| Our DFT code | r2scan+rvv10 (spin) | 500 | Li12Cr12As6Br30 | 23.391 | 7 | −156032.04898 | 5.6321 6.0351 | 1.012 | 0.0165 |
| Our DFT code | r2scan+rvv10 (spin) | 500 | Li12Cr12As6Br30 | 23.391 | 4 | −156035.60388 | 4.8246 5.9334 | −0.001 | 0.0168 |
